# Searches of neighbouring compositions: Mg5Zn4O2F14

DFT here is VASP in r²SCAN+rVV10. “The potential” is a learned interatomic potential.

Mg2Zn2OF6, as DFT relaxed it:
Pmn21; a 3.104, b 16.758, c 4.652, α 90.0, β 90.0, γ 90.0
Mg 2a 0.500 0.933 0.441
Mg 2a 0.500 0.202 0.442
Zn 2a 0.000 0.341 0.935
Zn 2a 0.000 0.537 0.869
O 2a 0.500 0.554 0.634
F 2a 0.500 0.290 0.156
F 2a 0.000 0.618 0.178
F 2a 0.500 0.017 0.145
F 2a 0.000 0.152 0.235
F 2a 0.500 0.118 0.737
F 2a 0.000 0.250 0.650
Mg has 6 F at 1.97–2.01 Å; Zn has 4 or 6 O/F at 1.92–2.08 Å.

The relaxation of Mg2Zn2OF6 on the coarser k-mesh, printed by the script:
step   energy/eV  volume/Å³  force/(eV/Å)  pressure/GPa  cycles
   1  -163.94403    242.366         0.132        -0.041      12
   2  -163.94902    241.941        0.0177         -0.09      13

VASP's OSZICAR for Mg2Zn2OF6, on the final 7×5×2 k-mesh:
       N       E                     dE             d eps       ncg     rms          rms(c)
DAV:   1    -0.163984813606E+03   -0.16398E+03   -0.40235E+00  8800   0.312E+01    0.172E+00
DAV:   2    -0.163959795703E+03    0.25018E-01   -0.43515E-01  8288   0.246E+01    0.633E-01
DAV:   3    -0.163961377062E+03   -0.15814E-02   -0.53484E-02  9544   0.307E+00    0.306E-01
DAV:   4    -0.163959835205E+03    0.15419E-02   -0.59736E-03  9880   0.159E+00    0.122E-01
DAV:   5    -0.163959521442E+03    0.31376E-03   -0.24479E-03  9720   0.112E+00    0.653E-02
DAV:   6    -0.163959317584E+03    0.20386E-03   -0.92178E-04  9608   0.949E-01    0.611E-02
DAV:   7    -0.163959187902E+03    0.12968E-03   -0.33615E-04  9488   0.307E-01    0.204E-02
DAV:   8    -0.163959176334E+03    0.11568E-04   -0.49214E-05  6936   0.297E-01    0.778E-03
DAV:   9    -0.163959150614E+03    0.25720E-04   -0.10372E-05  4728   0.669E-01    0.737E-03
DAV:  10    -0.163959168721E+03   -0.18107E-04   -0.25056E-04  9120   0.178E-01    0.131E-02
DAV:  11    -0.163959166594E+03    0.21266E-05   -0.18369E-05  4432   0.609E-02
   1 F= -.16395917E+03 E0= -.16395917E+03  d E =-.209753E-29

Mg5Zn5O2F16, as DFT relaxed it:
P1; a 4.811, b 5.461, c 11.985, α 100.4, β 100.7, γ 91.0
Mg 0.847 0.114 0.179
Mg 0.350 0.606 0.184
Mg 0.051 0.650 0.602
Mg 0.450 0.373 0.395
Mg 0.956 0.884 0.394
Zn 0.712 0.392 0.951
Zn 0.641 0.879 0.817
Zn 0.151 0.377 0.808
Zn 0.588 0.165 0.626
Zn 0.251 0.854 0.977
O 0.467 0.633 0.886
O 0.790 0.209 0.796
F 0.635 0.387 0.116
F 0.200 0.321 0.237
F 0.362 0.133 0.905
F 0.747 0.162 0.334
F 0.388 0.866 0.663
F 0.245 0.364 0.654
F 0.307 0.095 0.453
F 0.958 0.702 0.760
F 0.501 0.892 0.130
F 0.054 0.828 0.237
F 0.919 0.024 0.016
F 0.095 0.540 0.028
F 0.703 0.440 0.548
F 0.156 0.597 0.449
F 0.607 0.655 0.335
F 0.852 0.934 0.549
Mg has 6 F at 1.94–2.03 Å; Zn has 5 or 6 O/F at 1.92–2.22 Å.

The relaxation of Mg5Zn5O2F16 on the coarser k-mesh, printed by the script:
step   energy/eV  volume/Å³  force/(eV/Å)  pressure/GPa  cycles
   1  -206.30166    305.005        0.2153         0.013      13
   2   -206.3116    303.888        0.0343        -0.064      16

VASP's OSZICAR for Mg5Zn5O2F16, on the final 5×5×2 k-mesh:
       N       E                     dE             d eps       ncg     rms          rms(c)
DAV:   1    -0.206554660807E+03   -0.20655E+03   -0.53805E+00 11104   0.332E+01    0.298E+00
DAV:   2    -0.206316098155E+03    0.23856E+00   -0.10493E+00 10056   0.312E+01    0.765E-01
DAV:   3    -0.206315961604E+03    0.13655E-03   -0.98945E-02 12936   0.502E+00    0.457E-01
DAV:   4    -0.206314910614E+03    0.10510E-02   -0.98759E-03 11552   0.153E+00    0.222E-01
DAV:   5    -0.206314114137E+03    0.79648E-03   -0.30862E-03 11000   0.122E+00    0.632E-02
DAV:   6    -0.206313949583E+03    0.16455E-03   -0.64016E-04 11048   0.823E-01    0.189E-02
DAV:   7    -0.206313911159E+03    0.38424E-04   -0.13725E-04 10576   0.391E-01    0.141E-02
DAV:   8    -0.206313886893E+03    0.24266E-04   -0.38949E-05  7560   0.163E-01    0.489E-03
DAV:   9    -0.206313866615E+03    0.20278E-04   -0.10705E-05  5632   0.156E-01    0.638E-03
DAV:  10    -0.206313870943E+03   -0.43278E-05   -0.85022E-05  9464   0.845E-02    0.483E-03
DAV:  11    -0.206313875145E+03   -0.42021E-05   -0.13483E-05  4896   0.627E-02
   1 F= -.20631388E+03 E0= -.20631388E+03  d E =-.373810E-22

Mg3Zn2OF8, as DFT relaxed it:
C2; a 21.123, b 4.665, c 6.235, α 90.0, β 98.5, γ 90.0
Mg 4c 0.196 0.490 0.098
Mg 4c 0.196 0.488 0.598
Mg 4c 0.089 0.975 0.295
Zn 2b 0.000 0.408 0.500
Zn 4c 0.084 0.980 0.792
Zn 2a 0.000 0.408 0.000
O 4c 0.500 0.679 0.750
F 4c 0.061 0.729 0.042
F 4c 0.340 0.206 0.170
F 4c 0.123 0.211 0.554
F 4c 0.232 0.270 0.867
F 4c 0.377 0.712 0.931
F 4c 0.267 0.771 0.635
F 4c 0.163 0.711 0.332
F 4c 0.061 0.729 0.520
Mg has 6 O/F at 1.97–2.08 Å; Zn has 4 or 6 O/F at 1.89–2.10 Å.

The relaxation of Mg3Zn2OF8 on the coarser k-mesh, printed by the script:
step   energy/eV  volume/Å³  force/(eV/Å)  pressure/GPa  cycles
   1  -205.55465      304.8         0.133        -0.066      10
   2  -205.56247     303.85        0.0163         0.024      12

VASP's OSZICAR for Mg3Zn2OF8, on the final 5×4×3 k-mesh:
       N       E                     dE             d eps       ncg     rms          rms(c)
DAV:   1    -0.205647097359E+03   -0.20565E+03   -0.35095E+00 12376   0.244E+01    0.185E+00
DAV:   2    -0.205578217487E+03    0.68880E-01   -0.36410E-01 15048   0.904E+00    0.822E-01
DAV:   3    -0.205573155856E+03    0.50616E-02   -0.96708E-02 13504   0.364E+00    0.467E-01
DAV:   4    -0.205571872276E+03    0.12836E-02   -0.91713E-03 13328   0.159E+00    0.240E-01
DAV:   5    -0.205570472954E+03    0.13993E-02   -0.22795E-03 13800   0.159E+00    0.365E-02
DAV:   6    -0.205570450071E+03    0.22883E-04   -0.65915E-04 14056   0.426E-01    0.260E-02
DAV:   7    -0.205570436005E+03    0.14066E-04   -0.13880E-04 12520   0.291E-01    0.124E-02
DAV:   8    -0.205570379579E+03    0.56426E-04   -0.35163E-05  9448   0.242E-01    0.146E-02
DAV:   9    -0.205570357901E+03    0.21679E-04   -0.19411E-05  7152   0.241E-01    0.797E-03
DAV:  10    -0.205570366744E+03   -0.88433E-05   -0.12853E-04 11000   0.115E-01    0.767E-03
DAV:  11    -0.205570371554E+03   -0.48103E-05   -0.15734E-05  5904   0.613E-02
   1 F= -.20557037E+03 E0= -.20557037E+03  d E =-.218246E-31

The lowest states of the two searches for Mg3Zn2OF8, in the potential:
group  atoms  Å³/atom  meV/atom
C2        28    10.89       0.0
Cc        28    10.88       0.4
C2        28    10.89       1.2
Cm        28    10.88       1.3
Cm        14    10.89       1.3
Cm        14    10.89       1.3
Cm        28    10.89       1.5
Pmn21     28    10.89       1.7
Cm        28    10.89       1.9
P1        28    10.90       7.7
P1        28    10.90       7.7
P1        28    10.90       7.9

The lowest of them:
C2; a 21.160, b 4.671, c 6.236, α 90.0, β 98.5, γ 90.0
Mg 4c 0.196 0.489 0.098
Mg 4c 0.196 0.488 0.598
Mg 4c 0.089 0.975 0.294
Zn 2b 0.000 0.411 0.500
Zn 4c 0.084 0.980 0.792
Zn 2a 0.000 0.411 0.000
O 4c 0.000 0.183 0.750
F 4c 0.061 0.731 0.040
F 4c 0.340 0.202 0.170
F 4c 0.123 0.208 0.555
F 4c 0.233 0.273 0.868
F 4c 0.377 0.709 0.931
F 4c 0.266 0.773 0.634
F 4c 0.162 0.707 0.331
F 4c 0.061 0.731 0.521
Mg has 6 O/F at 1.97–2.10 Å; Zn has 4 or 6 O/F at 1.89–2.09 Å.

The lowest states of the two searches for Mg2Zn2OF6, in the potential:
group  atoms  Å³/atom  meV/atom
Pmn21     22    11.02       0.0
Pm        22    11.04       8.9
Pm        22    11.04       8.9
Pm        22    11.04       9.4
Pm        22    11.04       9.7
Pm        22    11.04       9.8
Pm        22    11.04       9.8
Pm        22    11.06      19.1
Pm        22    11.05      19.4
Cm        22    11.07      31.2
P21       22    10.89      32.5
Cm        22    10.82      36.8

The lowest of them:
Pmn21; a 3.108, b 16.731, c 4.661, α 90.0, β 90.0, γ 90.0
Mg 2a 0.500 0.933 0.560
Mg 2a 0.500 0.202 0.558
Zn 2a 0.000 0.341 0.065
Zn 2a 0.000 0.538 0.128
O 2a 0.500 0.553 0.364
F 2a 0.500 0.290 0.848
F 2a 0.000 0.618 0.817
F 2a 0.500 0.016 0.861
F 2a 0.000 0.151 0.762
F 2a 0.500 0.119 0.260
F 2a 0.000 0.251 0.355
Mg has 6 F at 1.97–2.01 Å; Zn has 4 or 6 O/F at 1.92–2.07 Å.

The lowest states of the two searches for Mg6Zn5O2F18, in the potential:
group  atoms  Å³/atom  meV/atom
P1        62    11.51       0.0
P1        62    11.38       1.2
P1        62    11.39       2.0
P1        62    11.37       2.3
P1        62    11.38       2.7
P1        62    11.26       6.4
P1        62    11.42       7.3
P1        62    11.27      10.1
P1        62    11.20      14.8
P1        62    11.21      16.7
P1        62    11.31      17.6
P1        62    11.21      18.6

The lowest of them:
P1; a 6.043, b 6.489, c 18.274, α 91.3, β 94.8, γ 90.1
Mg 0.852 0.739 0.478
Mg 0.366 0.566 0.535
Mg 0.899 0.379 0.663
Mg 0.649 0.873 0.655
Mg 0.075 0.434 0.356
Mg 0.569 0.430 0.356
Mg 0.403 0.367 0.678
Mg 0.145 0.878 0.655
Mg 0.815 0.941 0.335
Mg 0.320 0.928 0.351
Mg 0.277 0.416 0.178
Mg 0.024 0.898 0.160
Zn 0.682 0.781 0.005
Zn 0.178 0.029 0.004
Zn 0.700 0.415 0.860
Zn 0.942 0.892 0.833
Zn 0.517 0.934 0.154
Zn 0.198 0.371 0.859
Zn 0.440 0.891 0.833
Zn 0.778 0.415 0.181
Zn 0.538 0.281 0.010
Zn 0.039 0.534 0.009
O 0.720 0.486 0.970
O 0.998 0.825 0.045
O 0.221 0.320 0.971
O 0.497 0.990 0.044
F 0.400 0.068 0.657
F 0.893 0.075 0.649
F 0.817 0.628 0.345
F 0.823 0.240 0.354
F 0.903 0.681 0.669
F 0.397 0.679 0.665
F 0.539 0.947 0.272
F 0.322 0.232 0.363
F 0.057 0.909 0.413
F 0.621 0.793 0.552
F 0.604 0.398 0.599
F 0.160 0.397 0.599
F 0.321 0.627 0.344
F 0.598 0.512 0.459
F 0.615 0.910 0.413
F 0.119 0.795 0.552
F 0.059 0.931 0.272
F 0.159 0.358 0.741
F 0.053 0.415 0.248
F 0.678 0.376 0.741
F 0.282 0.716 0.169
F 0.791 0.111 0.165
F 0.172 0.909 0.763
F 0.429 0.587 0.840
F 0.536 0.400 0.248
F 0.098 0.514 0.459
F 0.675 0.892 0.763
F 0.930 0.192 0.852
F 0.463 0.194 0.852
F 0.212 0.889 0.907
F 0.012 0.416 0.108
F 0.766 0.721 0.169
F 0.963 0.591 0.848
F 0.708 0.890 0.906
F 0.506 0.419 0.107
F 0.251 0.116 0.159
Mg has 6 O/F at 1.93–2.15 Å; Zn has 4 or 6 O/F at 1.92–2.17 Å.

The lowest states of the two searches for Mg4Zn3O2F10, in the potential:
group  atoms  Å³/atom  meV/atom
P1        19    11.29       0.0
P1        38    11.31       7.8
P1        38    11.31       9.2
P1        38    11.31       9.5
P1        38    11.29      12.3
P1        19    11.28      13.0
P1        19    11.28      13.2
P1        38    11.28      13.2
P1        38    11.28      13.5
P1        19    11.34      14.5
P1        38    11.32      17.8
P1        19    11.29      23.4

The lowest of them:
P1; a 5.697, b 5.708, c 7.518, α 94.4, β 97.9, γ 116.2
Mg 0.213 0.750 0.486
Mg 0.747 0.234 0.509
Mg 0.638 0.677 0.187
Mg 0.153 0.176 0.201
Zn 0.525 0.583 0.757
Zn 0.070 0.603 0.895
Zn 0.563 0.100 0.890
O 0.456 0.750 0.959
O 0.711 0.390 0.747
F 0.146 0.429 0.608
F 0.833 0.046 0.318
F 0.960 0.259 0.007
F 0.974 0.798 0.087
F 0.176 0.904 0.718
F 0.834 0.559 0.386
F 0.463 0.295 0.078
F 0.322 0.560 0.304
F 0.599 0.886 0.610
F 0.360 0.083 0.391
Mg has 6 O/F at 1.92–2.08 Å; Zn has 4 or 5 O/F at 1.84–2.18 Å.

The lowest states of the two searches for Mg5Zn5O2F16, in the potential:
group  atoms  Å³/atom  meV/atom
P1        28    10.89       0.0
P1        28    10.94       0.1
P1        28    10.94       0.2
P1        28    10.95       0.8
P1        56    10.95       0.9
P1        28    10.95       0.9
P1        28    10.94       1.1
P1        56    10.90       3.6
P1        56    10.96       4.6
P1        28    10.92       7.0
P1        28    10.94       7.3
P1        56    10.89       8.4

The lowest of them:
P1; a 4.806, b 5.469, c 12.013, α 100.2, β 100.7, γ 91.0
Mg 0.848 0.114 0.179
Mg 0.350 0.605 0.184
Mg 0.051 0.649 0.602
Mg 0.451 0.373 0.395
Mg 0.955 0.885 0.394
Zn 0.711 0.391 0.950
Zn 0.639 0.876 0.815
Zn 0.153 0.377 0.808
Zn 0.588 0.164 0.626
Zn 0.257 0.860 0.979
O 0.465 0.634 0.887
O 0.792 0.208 0.796
F 0.629 0.382 0.114
F 0.196 0.325 0.238
F 0.365 0.132 0.903
F 0.743 0.158 0.333
F 0.384 0.870 0.664
F 0.252 0.367 0.656
F 0.302 0.100 0.454
F 0.951 0.696 0.759
F 0.506 0.888 0.130
F 0.060 0.832 0.238
F 0.925 0.029 0.017
F 0.090 0.548 0.028
F 0.708 0.433 0.547
F 0.161 0.601 0.450
F 0.610 0.651 0.333
F 0.846 0.929 0.548
Mg has 6 F at 1.94–2.03 Å; Zn has 5 or 6 O/F at 1.92–2.23 Å.

The lowest states of the two searches for Mg5Zn3O2F12, in the potential:
group  atoms  Å³/atom  meV/atom
P1        22    11.10       0.0
P1        44    10.98       0.3
P1        44    10.99       1.3
P1        22    10.82       2.9
P1        22    10.82       2.9
P1        22    10.81       3.0
P1        22    10.81       3.0
P1        44    10.81       3.2
P1        44    10.81       3.6
P1        44    10.82       8.7
P1        44    10.82       9.1
P1        44    10.82       9.5

The lowest of them:
P1; a 5.713, b 7.129, c 7.246, α 62.2, β 70.9, γ 74.0
Mg 0.290 0.132 0.089
Mg 0.836 0.413 0.249
Mg 0.823 0.397 0.752
Mg 0.733 0.862 0.413
Mg 0.303 0.145 0.587
Zn 0.730 0.878 0.905
Zn 0.192 0.607 0.749
Zn 0.239 0.754 0.063
O 0.399 0.004 0.871
O 0.008 0.666 0.000
F 0.615 0.983 0.158
F 0.085 0.887 0.278
F 0.937 0.125 0.730
F 0.169 0.246 0.315
F 0.819 0.703 0.693
F 0.374 0.853 0.575
F 0.659 0.151 0.426
F 0.963 0.304 0.007
F 0.531 0.568 0.159
F 0.468 0.388 0.879
F 0.766 0.549 0.454
F 0.192 0.431 0.602
Mg has 6 O/F at 1.90–2.09 Å; Zn has 4 or 5 O/F at 1.86–2.16 Å.
